# Phonons of MnF4 in DFT: Mn5Co3F26

Calculated with VASP (r²SCAN+rVV10) and phonopy.

## The displacements

| Run | Atom | Displacement (Å) | Energy above the undisplaced cell (meV) | Restoring force over displacement (eV/Å²) | Electronic steps |
| --- | --- | --- | --- | --- | --- |
| 1 | F 1 | 0.0135 −0.0135 −0.0061 | 0.57 | 8.557 | 23 |
| 2 | F 1 | −0.0135 −0.0135 0.0061 | 0.52 | 8.886 | 23 |
| 3 | F 1 | 0.0000 0.0000 −0.0200 | 0.63 | 9.369 | 23 |
| 4 | F 3 | 0.0135 −0.0135 −0.0061 | 0.57 | 8.708 | 23 |
| 5 | F 3 | −0.0135 −0.0135 0.0061 | 1.12 | 11.140 | 21 |
| 6 | F 3 | 0.0000 0.0000 −0.0200 | 0.63 | 9.340 | 23 |
| 7 | F 5 | 0.0135 −0.0135 −0.0061 | 1.13 | 12.025 | 23 |
| 8 | F 5 | −0.0135 −0.0135 0.0061 | 0.47 | 8.779 | 22 |
| 9 | F 5 | 0.0000 0.0000 −0.0200 | 0.63 | 9.353 | 23 |
| 10 | F 7 | 0.0135 −0.0135 −0.0061 | 0.97 | 11.393 | 23 |
| 11 | F 7 | −0.0135 −0.0135 0.0061 | 1.23 | 11.937 | 23 |
| 12 | F 7 | 0.0000 0.0000 −0.0200 | 0.63 | 9.313 | 23 |
| 13 | F 17 | 0.0135 −0.0135 −0.0061 | 1.16 | 11.886 | 22 |
| 14 | F 17 | −0.0135 −0.0135 0.0061 | 1.02 | 10.954 | 23 |
| 15 | F 17 | 0.0000 0.0000 −0.0200 | 0.68 | 9.237 | 23 |
| 16 | F 19 | 0.0135 −0.0135 −0.0061 | 0.99 | 11.160 | 23 |
| 17 | F 19 | −0.0135 −0.0135 0.0061 | 0.74 | 9.939 | 23 |
| 18 | F 19 | 0.0000 0.0000 −0.0200 | 0.69 | 9.251 | 23 |
| 19 | F 21 | 0.0135 −0.0135 −0.0061 | 0.73 | 9.389 | 23 |
| 20 | F 21 | −0.0135 −0.0135 0.0061 | 1.16 | 11.809 | 23 |
| 21 | F 21 | 0.0000 0.0000 −0.0200 | 0.69 | 9.272 | 23 |
| 22 | F 23 | 0.0135 −0.0135 −0.0061 | 0.74 | 9.584 | 23 |
| 23 | F 23 | −0.0135 −0.0135 0.0061 | 0.68 | 9.763 | 22 |
| 24 | F 23 | 0.0000 0.0000 −0.0200 | 0.69 | 9.229 | 22 |
| 25 | F 33 | 0.0135 −0.0135 −0.0061 | −0.27 | 5.290 | 23 |
| 26 | F 33 | −0.0135 −0.0135 0.0061 | 2.44 | 18.851 | 23 |
| 27 | F 33 | 0.0000 0.0000 −0.0200 | 1.75 | 15.099 | 23 |
| 28 | F 35 | 0.0135 −0.0135 −0.0061 | 2.45 | 17.755 | 23 |
| 29 | F 35 | −0.0135 −0.0135 0.0061 | 1.81 | 15.579 | 22 |
| 30 | F 35 | 0.0000 0.0000 −0.0200 | 1.75 | 15.089 | 23 |
| 31 | F 37 | 0.0135 −0.0135 −0.0061 | 0.08 | 7.044 | 23 |
| 32 | F 37 | −0.0135 −0.0135 0.0061 | −0.01 | 5.428 | 22 |
| 33 | F 37 | 0.0000 0.0000 −0.0200 | 1.75 | 15.088 | 23 |
| 34 | F 39 | 0.0135 −0.0135 −0.0061 | 1.85 | 14.790 | 23 |
| 35 | F 39 | −0.0135 −0.0135 0.0061 | 0.34 | 7.162 | 23 |
| 36 | F 39 | 0.0000 0.0000 −0.0200 | 1.76 | 15.122 | 22 |
| 37 | F 49 | 0.0135 −0.0135 −0.0061 | 2.35 | 17.355 | 22 |
| 38 | F 49 | −0.0135 −0.0135 0.0061 | −0.09 | 5.205 | 23 |
| 39 | F 49 | 0.0000 0.0000 −0.0200 | 1.84 | 15.279 | 23 |
| 40 | F 51 | 0.0135 −0.0135 −0.0061 | −0.27 | 5.071 | 22 |
| 41 | F 51 | −0.0135 −0.0135 0.0061 | 0.18 | 6.589 | 23 |
| 42 | F 51 | 0.0000 0.0000 −0.0200 | 1.83 | 15.315 | 22 |
| 43 | F 53 | 0.0135 −0.0135 −0.0061 | 1.80 | 14.683 | 23 |
| 44 | F 53 | −0.0135 −0.0135 0.0061 | 2.39 | 18.442 | 23 |
| 45 | F 53 | 0.0000 0.0000 −0.0200 | 1.84 | 15.263 | 23 |
| 46 | F 55 | 0.0135 −0.0135 −0.0061 | 0.02 | 6.471 | 23 |
| 47 | F 55 | −0.0135 −0.0135 0.0061 | 1.81 | 15.462 | 23 |
| 48 | F 55 | 0.0000 0.0000 −0.0200 | 1.83 | 15.289 | 22 |
| 49 | Mn 65 | 0.0135 −0.0135 −0.0061 | 6.59 | 38.373 | 23 |
| 50 | Mn 65 | −0.0135 −0.0135 0.0061 | 6.25 | 37.231 | 23 |
| 51 | Mn 65 | 0.0000 0.0000 −0.0200 | 7.00 | 40.816 | 23 |
| 52 | Mn 67 | 0.0135 −0.0135 −0.0061 | 6.39 | 38.366 | 23 |
| 53 | Mn 67 | −0.0135 −0.0135 0.0061 | 6.45 | 37.528 | 23 |
| 54 | Mn 67 | 0.0000 0.0000 −0.0200 | 6.96 | 40.693 | 23 |
| 55 | Mn 69 | 0.0135 −0.0135 −0.0061 | 6.36 | 37.791 | 23 |
| 56 | Mn 69 | −0.0135 −0.0135 0.0061 | 6.12 | 37.190 | 23 |
| 57 | Mn 69 | 0.0000 0.0000 −0.0200 | 6.94 | 40.581 | 23 |
| 58 | Mn 71 | 0.0135 −0.0135 −0.0061 | 6.23 | 37.792 | 23 |
| 59 | Mn 71 | −0.0135 −0.0135 0.0061 | 6.27 | 37.673 | 23 |
| 60 | Mn 71 | 0.0000 0.0000 −0.0200 | 6.98 | 40.910 | 23 |
| 61 | F 1 | −0.0135 0.0135 0.0061 | 0.47 | 8.751 | 23 |
| 62 | F 1 | 0.0135 0.0135 −0.0061 | 0.57 | 8.727 | 23 |
| 63 | F 1 | 0.0000 0.0000 0.0200 | 0.77 | 9.710 | 22 |
| 64 | F 3 | −0.0135 0.0135 0.0061 | 0.52 | 8.906 | 23 |
| 65 | F 3 | 0.0135 0.0135 −0.0061 | 0.96 | 11.418 | 23 |
| 66 | F 3 | 0.0000 0.0000 0.0200 | 0.77 | 9.724 | 22 |
| 67 | F 5 | −0.0135 0.0135 0.0061 | 1.23 | 11.925 | 23 |
| 68 | F 5 | 0.0135 0.0135 −0.0061 | 0.57 | 8.534 | 23 |
| 69 | F 5 | 0.0000 0.0000 0.0200 | 0.77 | 9.702 | 23 |
| 70 | F 7 | −0.0135 0.0135 0.0061 | 1.13 | 11.165 | 23 |
| 71 | F 7 | 0.0135 0.0135 −0.0061 | 1.13 | 12.016 | 23 |
| 72 | F 7 | 0.0000 0.0000 0.0200 | 0.77 | 9.746 | 23 |
| 73 | F 17 | −0.0135 0.0135 0.0061 | 1.15 | 11.814 | 23 |
| 74 | F 17 | 0.0135 0.0135 −0.0061 | 0.98 | 11.173 | 23 |
| 75 | F 17 | 0.0000 0.0000 0.0200 | 0.67 | 9.590 | 23 |
| 76 | F 19 | −0.0135 0.0135 0.0061 | 1.01 | 10.965 | 23 |
| 77 | F 19 | 0.0135 0.0135 −0.0061 | 0.74 | 9.596 | 23 |
| 78 | F 19 | 0.0000 0.0000 0.0200 | 0.67 | 9.595 | 23 |
| 79 | F 21 | −0.0135 0.0135 0.0061 | 0.67 | 9.763 | 22 |
| 80 | F 21 | 0.0135 0.0135 −0.0061 | 1.17 | 11.919 | 23 |
| 81 | F 21 | 0.0000 0.0000 0.0200 | 0.68 | 9.577 | 23 |
| 82 | F 23 | −0.0135 0.0135 0.0061 | 0.74 | 9.957 | 22 |
| 83 | F 23 | 0.0135 0.0135 −0.0061 | 0.73 | 9.397 | 23 |
| 84 | F 23 | 0.0000 0.0000 0.0200 | 0.67 | 9.624 | 23 |
| 85 | F 33 | −0.0135 0.0135 0.0061 | −0.01 | 5.416 | 23 |
| 86 | F 33 | 0.0135 0.0135 −0.0061 | 2.45 | 17.779 | 23 |
| 87 | F 33 | 0.0000 0.0000 0.0200 | 2.02 | 15.872 | 22 |
| 88 | F 35 | −0.0135 0.0135 0.0061 | 2.45 | 18.878 | 22 |
| 89 | F 35 | 0.0135 0.0135 −0.0061 | 1.84 | 14.777 | 23 |
| 90 | F 35 | 0.0000 0.0000 0.0200 | 2.03 | 15.871 | 23 |
| 91 | F 37 | −0.0135 0.0135 0.0061 | 0.34 | 7.178 | 23 |
| 92 | F 37 | 0.0135 0.0135 −0.0061 | −0.27 | 5.277 | 23 |
| 93 | F 37 | 0.0000 0.0000 0.0200 | 2.03 | 15.910 | 22 |
| 94 | F 39 | −0.0135 0.0135 0.0061 | 1.81 | 15.580 | 23 |
| 95 | F 39 | 0.0135 0.0135 −0.0061 | 0.08 | 7.057 | 23 |
| 96 | F 39 | 0.0000 0.0000 0.0200 | 2.03 | 15.865 | 23 |
| 97 | F 49 | −0.0135 0.0135 0.0061 | 2.39 | 18.456 | 23 |
| 98 | F 49 | 0.0135 0.0135 −0.0061 | −0.27 | 5.065 | 23 |
| 99 | F 49 | 0.0000 0.0000 0.0200 | 2.04 | 16.159 | 22 |
| 100 | F 51 | −0.0135 0.0135 0.0061 | −0.10 | 5.205 | 23 |
| 101 | F 51 | 0.0135 0.0135 −0.0061 | 0.02 | 6.495 | 23 |
| 102 | F 51 | 0.0000 0.0000 0.0200 | 2.04 | 16.112 | 23 |
| 103 | F 53 | −0.0135 0.0135 0.0061 | 1.80 | 15.439 | 22 |
| 104 | F 53 | 0.0135 0.0135 −0.0061 | 2.35 | 17.365 | 23 |
| 105 | F 53 | 0.0000 0.0000 0.0200 | 2.03 | 16.131 | 23 |
| 106 | F 55 | −0.0135 0.0135 0.0061 | 0.17 | 6.587 | 23 |
| 107 | F 55 | 0.0135 0.0135 −0.0061 | 1.80 | 14.713 | 23 |
| 108 | F 55 | 0.0000 0.0000 0.0200 | 2.03 | 16.112 | 22 |
| 109 | Mn 65 | −0.0135 0.0135 0.0061 | 6.13 | 37.189 | 23 |
| 110 | Mn 65 | 0.0135 0.0135 −0.0061 | 6.39 | 38.301 | 22 |
| 111 | Mn 65 | 0.0000 0.0000 0.0200 | 6.85 | 40.306 | 23 |
| 112 | Mn 67 | −0.0135 0.0135 0.0061 | 6.26 | 37.234 | 22 |
| 113 | Mn 67 | 0.0135 0.0135 −0.0061 | 6.20 | 37.736 | 23 |
| 114 | Mn 67 | 0.0000 0.0000 0.0200 | 6.80 | 40.176 | 21 |
| 115 | Mn 69 | −0.0135 0.0135 0.0061 | 6.26 | 37.657 | 23 |
| 116 | Mn 69 | 0.0135 0.0135 −0.0061 | 6.58 | 38.330 | 23 |
| 117 | Mn 69 | 0.0000 0.0000 0.0200 | 6.78 | 40.156 | 23 |
| 118 | Mn 71 | −0.0135 0.0135 0.0061 | 6.48 | 37.634 | 23 |
| 119 | Mn 71 | 0.0135 0.0135 −0.0061 | 6.36 | 37.836 | 23 |
| 120 | Mn 71 | 0.0000 0.0000 0.0200 | 6.84 | 40.076 | 23 |

## The run that the report quotes

```
DAV:  17    -0.645307916996E+03    0.17194E-02   -0.79524E-03 27040   0.970E-01    0.506E-02
DAV:  18    -0.645307967110E+03   -0.50114E-04   -0.62360E-04 23648   0.222E-01    0.203E-02
DAV:  19    -0.645307958824E+03    0.82866E-05   -0.57275E-05 20688   0.582E-02    0.158E-02
DAV:  20    -0.645307952705E+03    0.61185E-05   -0.15140E-05 14600   0.527E-02    0.722E-03
DAV:  21    -0.645307949064E+03    0.36417E-05   -0.25673E-06  8960   0.155E-02    0.659E-03
DAV:  22    -0.645307945983E+03    0.30809E-05   -0.15165E-06  8960   0.220E-02    0.240E-03
DAV:  23    -0.645307945072E+03    0.91076E-06   -0.19668E-06  8960   0.105E-02
   1 F= -.64530795E+03 E0= -.64530795E+03  d E =-.556342E-52  mag=    48.0000
```

```
  FREE ENERGIE OF THE ION-ELECTRON SYSTEM (eV)
  ---------------------------------------------------
  free  energy   TOTEN  =      -645.30794507 eV

  energy  without entropy=     -645.30794507  energy(sigma->0) =     -645.30794507
 POSITION                                       TOTAL-FORCE (eV/Angst)
 -----------------------------------------------------------------------------------
      0.31395     -1.64012     -0.59669        -0.011310      0.000904     -0.009682
      0.31395     -1.64012     -6.35036         0.004497      0.002038      0.004596
     -1.64012     -6.60967     -4.91194         0.002203     -0.003146      0.004174
     -1.64012     -6.60967    -10.66562        -0.001740      0.009463     -0.003466
      1.64012     -5.98177     -4.91195        -0.000719     -0.002970     -0.000498
      1.64012     -5.98177    -10.66562        -0.001325      0.014605      0.005615
     -0.31395    -10.95132     -0.59669         0.026045     -0.000120     -0.044193
     -0.31395    -10.95132     -6.35036        -0.001102     -0.000856      0.003636
     -0.31395     -4.65560     -3.71857         0.004375     -0.001422      0.001618
     -0.31395     -4.65560     -9.47224        -0.007186     -0.001724     -0.004651
     -4.65560     -5.98177     -2.28015        -0.001110     -0.003962      0.003548
     -4.65560     -5.98177     -8.03382        -0.008133      0.003999     -0.087449
      4.65560     -6.60967     -2.28014        -0.000903     -0.004837     -0.004154
      4.65560     -6.60967     -8.03382         0.001606      0.006383      0.003407
      0.31395     -7.93584     -3.71857         0.000066     -0.001404      0.001802
      0.31395     -7.93584     -9.47224        -0.007718      0.003864      0.002606
     -3.37108     -7.92222     -3.47001        -0.001342      0.001063      0.004468
     -3.37108     -7.92222     -9.22368         0.001515      0.000440     -0.003963
     -1.62650     -9.22036     -4.90843         0.001936      0.001115      0.004419
     -1.62650     -9.22036    -10.66210        -0.000820      0.002877      0.003300
      1.62650     -3.37108     -4.90843        -0.001106      0.001532      0.002253
      1.62650     -3.37108    -10.66210        -0.001974     -0.018333      0.006077
      3.37108     -4.66922     -3.47001        -0.003295     -0.000716      0.000604
      3.37108     -4.66922     -9.22369         0.008875     -0.001067      0.008524
     -2.92464     -4.66922     -3.72209         0.000349     -0.001245     -0.000851
     -2.92464     -4.66922     -9.47576        -0.007152     -0.001881     -0.051885
      1.62650     -9.66680     -5.16050        -0.000968     -0.001249      0.000721
      1.62650     -9.66680    -10.91417        -0.006165     -0.008208     -0.093406
     -1.62650     -2.92464      0.59318        -0.001729     -0.000578     -0.003041
     -1.62650     -2.92464     -5.16050         0.002021      0.001651     -0.002050
      2.92464     -7.92222     -3.72208        -0.004700     -0.000990     -0.001930
      2.92464     -7.92222     -9.47575         0.005526      0.003594      0.000310
      4.85540     -6.63953     -4.82836         0.001395     -0.002285     -0.009489
      4.85540     -6.63953    -10.58203         0.000747     -0.004286     -0.004875
     -0.34381     -4.85540     -0.51310        -0.008012      0.000430     -0.007042
     -0.34381     -4.85540     -6.26677        -0.002635      0.000149     -0.006192
      0.34381     -7.73604     -0.51310        -0.002572      0.001164     -0.016467
      0.34381     -7.73604     -6.26678         0.005752     -0.000371     -0.004054
     -4.85540     -5.95191      0.92532        -0.017578     -0.239754     -0.277478
     -4.85540     -5.95191     -4.82836        -0.000108      0.006968     -0.001886
      1.44032     -5.95191     -2.36374        -0.000595      0.003658      0.006084
      1.44032     -5.95191     -8.11741        -0.000339      0.002948      0.008540
      0.34381     -1.44032     -3.80216         0.002343      0.001625      0.010178
      0.34381     -1.44032     -9.55583        -0.000344     -0.003981      0.009407
     -0.34381    -11.15112     -3.80215         0.006203     -0.000268      0.015445
     -0.34381    -11.15112     -9.55583        -0.015237     -0.000166      0.003113
     -1.44032     -6.63953     -2.36374         0.000153     -0.005052      0.006193
     -1.44032     -6.63953     -8.11741         0.000539     -0.003535      0.005493
     -1.45130     -2.86023     -1.98490        -0.000180      0.001092     -0.004801
     -1.45130     -2.86023     -7.73858         0.001869      0.003426     -0.002395
     -2.86023     -4.84442     -0.54649        -0.015523     -0.000444     -0.008835
     -2.86023     -4.84442     -6.30016         0.007893     -0.000630      0.002359
      2.86023     -7.74702     -6.30016        -0.002687      0.000201     -0.002144
      2.86023     -7.74702    -12.05383         0.003692      0.001651     -0.013354
      1.45130     -9.73121     -1.98490        -0.015830      0.243307     -0.286306
      1.45130     -9.73121     -7.73858        -0.000195     -0.004347      0.000126
      1.45130     -3.43549     -2.33035        -0.000904     -0.001476      0.003785
      1.45130     -3.43549     -8.08403        -0.000709     -0.001985      0.005767
     -3.43549     -7.74702     -0.89193        -0.000226      0.002520      0.007665
     -3.43549     -7.74702     -6.64560         0.001768     -0.003119      0.007395
      3.43549     -4.84442     -6.64561         0.003886     -0.000326      0.003558
      3.43549     -4.84442    -12.39928         0.001860     -0.000377      0.002155
     -1.45130     -9.15595     -2.33035         0.002213     -0.001096      0.006521
     -1.45130     -9.15595     -8.08403        -0.000056      0.002821      0.003825
     -1.52374     -1.61651     -0.82411         0.005730      0.010209      0.020293
     -1.52374     -1.61651     -6.57778        -0.015668      0.001576      0.001604
     -1.61651     -4.77198      0.61431         0.051708      0.002111      0.027504
     -1.61651     -4.77198     -5.13937        -0.002330      0.006997     -0.000695
      1.61651     -7.81946     -5.13937        -0.006492      0.003027      0.001233
      1.61651     -7.81946    -10.89304        -0.004156     -0.074115      0.026564
      1.52374    -10.97493     -0.84411         0.009312     -0.006597      0.826665
      1.52374    -10.97493     -6.57778         0.005032     -0.006569     -0.009050
      1.52374     -4.67921     -3.49115         0.005728     -0.006393     -0.008901
      1.52374     -4.67921     -9.24482         0.006381     -0.004214     -0.023090
     -4.67921     -7.81946     -2.05273        -0.008810     -0.012117     -0.025171
     -4.67921     -7.81946     -7.80640        -0.001566      0.067462     -0.001065
      4.67921     -4.77198     -7.80640        -0.010570      0.002217     -0.029038
      4.67921     -4.77198    -13.56007         0.028746      0.005833      0.000682
     -1.52374     -7.91223     -3.49115        -0.010928      0.014888     -0.016684
     -1.52374     -7.91223     -9.24482         0.002782     -0.001600     -0.003604
 -----------------------------------------------------------------------------------
    total drift:                                0.001089      0.000597      0.001883
```

## Frequencies at the wave vectors that the supercell holds, in THz

(0.500, 0.000, 0.000): 1.58 1.82 2.02 2.23 2.32 2.66 2.81 2.82 3.08 3.13 3.22 3.23 3.40 3.66 3.75 3.76 3.88 3.92 4.33 4.34 4.61 4.63 4.71 4.76 4.99 5.00 5.17 5.34 5.35 5.60 5.73 5.90 5.92 5.99 6.08 6.15 6.20 6.33 6.38 6.51 6.98 7.19 7.21 7.42 7.60 7.68 7.78 7.92 8.05 8.22 8.24 8.27 8.45 8.60 8.66 8.68 8.73 8.85 8.87 9.09 9.16 9.33 9.41 9.44 9.74 9.91 9.98 10.12 10.23 10.35 10.35 10.49 10.80 10.96 11.03 11.16 11.22 11.29 11.68 11.85 11.99 11.99 12.39 12.56 12.62 12.64 13.03 13.07 14.83 14.89 14.96 15.09 15.15 15.18 15.25 15.35 15.94 16.70 17.15 17.37 17.45 17.67 18.17 18.28 22.15 22.17 22.22 22.25 22.38 22.39 22.48 22.52 22.63 22.74 22.83 23.00 23.19 23.35 23.40 23.64

Further known sources of error: the phonons' missing dipole–dipole term.
